# Excerpts of the DFT runs: NaB4SbF16

Calculated with VASP (r²SCAN+rVV10).

The nominal charges in NaB4SbF16 are Na +1, B +3, Sb +3 and F -1.

VASP, the last line of OSZICAR for every state that had DFT:
polymorph S1, state S1, 44 atoms: 1 F= -.33618505E+03 E0= -.33618505E+03  d E =-.435996E-23
    E0 / atoms = -336.18505 / 44 = -7.64057 eV
polymorph S2, state S2, 44 atoms: 1 F= -.33614958E+03 E0= -.33614958E+03  d E =-.586988E-17
    E0 / atoms = -336.14958 / 44 = -7.63976 eV
polymorph F1, state F1-1, 44 atoms: 1 F= -.33609667E+03 E0= -.33609667E+03  d E =-.202167E-11
    E0 / atoms = -336.09667 / 44 = -7.63856 eV
polymorph S81, state S81, 44 atoms: 1 F= -.33606450E+03 E0= -.33606450E+03  d E =-.958344E-11
    E0 / atoms = -336.06450 / 44 = -7.63783 eV
polymorph S81, state S13, 44 atoms: 1 F= -.33606418E+03 E0= -.33606418E+03  d E =-.123474E-27
    E0 / atoms = -336.06418 / 44 = -7.63782 eV
polymorph S18, state S18, 22 atoms: 1 F= -.16802605E+03 E0= -.16802605E+03  d E =-.285036E-22
    E0 / atoms = -168.02605 / 22 = -7.63755 eV
polymorph S17, state S17, 22 atoms: 1 F= -.16798161E+03 E0= -.16798161E+03  d E =-.418080E-11
    E0 / atoms = -167.98161 / 22 = -7.63553 eV
polymorph F2, state F2-1, 44 atoms: 1 F= -.33593944E+03 E0= -.33593944E+03  d E =-.831456E-25
    E0 / atoms = -335.93944 / 44 = -7.63499 eV
polymorph S2, state F3-1, 44 atoms: 1 F= -.33592864E+03 E0= -.33592864E+03  d E =-.400178E-21
    E0 / atoms = -335.92864 / 44 = -7.63474 eV
polymorph S59, state S59, 44 atoms: 1 F= -.33592007E+03 E0= -.33592007E+03  d E =-.159656E-19
    E0 / atoms = -335.92007 / 44 = -7.63455 eV
polymorph S15, state S15, 44 atoms: 1 F= -.33590634E+03 E0= -.33590634E+03  d E =-.393148E-37
    E0 / atoms = -335.90634 / 44 = -7.63424 eV
polymorph S173, state S173, 44 atoms: 1 F= -.33581175E+03 E0= -.33581175E+03  d E =-.283892E-25
    E0 / atoms = -335.81175 / 44 = -7.63209 eV
polymorph S182, state S182, 44 atoms: 1 F= -.33571955E+03 E0= -.33571955E+03  d E =-.516794E-27
    E0 / atoms = -335.71955 / 44 = -7.62999 eV
polymorph S599, state S599, 22 atoms: 1 F= -.16785711E+03 E0= -.16785711E+03  d E =-.110951E-22
    E0 / atoms = -167.85711 / 22 = -7.62987 eV
polymorph F1, state F1-2, 44 atoms: 1 F= -.33569657E+03 E0= -.33569657E+03  d E =-.126666E-35
    E0 / atoms = -335.69657 / 44 = -7.62947 eV
polymorph S598, state S598, 22 atoms: 1 F= -.16777948E+03 E0= -.16777948E+03  d E =-.610234E-11
    E0 / atoms = -167.77948 / 22 = -7.62634 eV
polymorph S420, state S420, 22 atoms: 1 F= -.16777473E+03 E0= -.16777473E+03  d E =-.524417E-26
    E0 / atoms = -167.77473 / 22 = -7.62612 eV
polymorph F2, state F2-2, 44 atoms: 1 F= -.33545005E+03 E0= -.33545005E+03  d E =-.237605E-38
    E0 / atoms = -335.45005 / 44 = -7.62386 eV
polymorph S870, state S870, 22 atoms: 1 F= -.16771467E+03 E0= -.16771467E+03  d E =-.254411E-26
    E0 / atoms = -167.71467 / 22 = -7.62339 eV
polymorph S1304, state S1304, 22 atoms: 1 F= -.16766412E+03 E0= -.16766412E+03  d E =-.115875E-17
    E0 / atoms = -167.66412 / 22 = -7.62110 eV
polymorph S1099, state S1099, 22 atoms: 1 F= -.16765164E+03 E0= -.16765164E+03  d E =-.652565E-11
    E0 / atoms = -167.65164 / 22 = -7.62053 eV
polymorph F1, state F1-SQS, 44 atoms: 1 F= -.33528653E+03 E0= -.33528653E+03  d E =-.139801E-30
    E0 / atoms = -335.28653 / 44 = -7.62015 eV
The same for the competing phases that are in no reaction up to 1200 K:
FNa (a lone molecule), 2 atoms: 1 F= -.89446097E+01 E0= -.89446097E+01  d E =-.148452E-13
    E0 / atoms = -8.94461 / 2 = -4.47230 eV

VASP's OSZICAR for state S81:
       N       E                     dE             d eps       ncg     rms          rms(c)
DAV:   1    -0.336164632073E+03   -0.33616E+03   -0.74673E+00 12735   0.229E+01    0.241E+00
DAV:   2    -0.336064255419E+03    0.10038E+00   -0.44729E-01 13830   0.646E+00    0.112E+00
DAV:   3    -0.336064267708E+03   -0.12289E-04   -0.13373E-01 14280   0.268E+00    0.608E-01
DAV:   4    -0.336064431114E+03   -0.16341E-03   -0.11223E-02 14820   0.952E-01    0.341E-01
DAV:   5    -0.336064715302E+03   -0.28419E-03   -0.25699E-03 13695   0.498E-01    0.110E-01
DAV:   6    -0.336064513036E+03    0.20227E-03   -0.85054E-04 14805   0.306E-01    0.295E-02
DAV:   7    -0.336064501932E+03    0.11104E-04   -0.53591E-05  9000   0.478E-02
   1 F= -.33606450E+03 E0= -.33606450E+03  d E =-.958344E-11

VASP's OUTCAR for state S81, positions and forces, with the atoms in the order B B B B B B B B F F F F F F F F F F F F F F F F F F F F F F F F F F F F F F F F Na Na Sb Sb:
 POSITION                                       TOTAL-FORCE (eV/Angst)
 -----------------------------------------------------------------------------------
      3.54874      3.27491      6.02270         0.002000      0.001821     -0.041073
      6.44701      7.20585      8.77751         0.000636     -0.004585     -0.000186
      5.81247      3.19348      7.83039         0.002524      0.003099      0.002073
      6.66314      2.27580      0.44186         0.003666     -0.004494     -0.008612
      7.30384      6.28769      1.38793        -0.002368     -0.002949      0.004019
      7.57223      2.63576      4.56417         0.008984     -0.007458      0.006474
      9.55923      6.20547      3.19817         0.009589     -0.005554      0.001133
      5.54245      6.84306      4.65527         0.000896      0.009610     -0.012221
      3.73668      6.46245      0.04144        -0.000796      0.003829      0.005151
      3.97882      4.22046      0.44658         0.002941      0.000582     -0.004560
      9.37425      3.02417      9.16580        -0.001530      0.010806      0.013540
      4.87064      3.51654      8.83462         0.002885     -0.009188     -0.003262
      3.22626      2.05826      6.51603        -0.000025      0.001424     -0.005189
      5.18317      3.44933      6.54683        -0.016084      0.002213      0.002134
      2.98243      4.33318      6.61890         0.007242     -0.004030      0.006441
      3.73288      3.34295      4.69478         0.000449     -0.002646      0.043721
      3.01917      2.45334      2.11249        -0.007476     -0.017088      0.000501
      9.13346      5.27036      8.78345        -0.025416      0.001874     -0.025911
      6.59899      3.26639      3.86218        -0.010502      0.009584     -0.014898
      5.77226      2.33540      1.46264         0.022163      0.006147     -0.006390
      8.07273      2.56001      1.13313         0.000719     -0.016301      0.022867
      6.11304      1.83495      7.90248        -0.001490      0.004653     -0.002996
      8.53100      1.99737      3.63817         0.002854     -0.001682      0.003597
      9.88374      7.42256      2.70472         0.000365     -0.012310      0.005769
      8.31201      3.48695      5.36035         0.006462     -0.000052     -0.001016
      7.07315      1.58094      5.35472        -0.009400     -0.006606      0.005717
      4.80015      5.99876      3.85384        -0.006665     -0.007859     -0.004164
      9.37622      6.13867      4.52612         0.002289      0.000377     -0.021955
      6.18769      5.51257      1.32692         0.014311      0.004679      0.001928
      7.93117      6.02804      2.67412         0.002527      0.000319     -0.011351
      7.00424      7.64642      1.32042        -0.001416     -0.002433     -0.000207
      8.24809      5.96703      0.38645        -0.009196      0.005380      0.006957
     10.09525      7.02695      7.10706        -0.003233      0.007245     -0.001672
      6.05106      7.89645      3.87097        -0.006099      0.007413     -0.010779
      5.04219      6.91855      8.08308         0.000492     -0.002100      0.003471
      4.58259      7.48384      5.57913        -0.004469      0.002380      0.004593
      6.50736      6.20262      5.36076         0.008848     -0.003742      0.010511
      2.54704      5.14031      2.65201        -0.011242      0.022619      0.012045
      7.33952      7.13691      7.75882        -0.000400      0.003786     -0.004278
      6.92817      3.96982      7.88845        -0.007140     -0.001257      0.004850
      4.67950      3.97972      2.63919         0.002357     -0.002361     -0.000878
      8.42930      5.50107      6.58207         0.009154     -0.002360      0.004198
     11.33636      8.41571      7.35181         0.002355     -0.004216     -0.003569
      1.77801      1.06489      1.86394         0.008236      0.011430      0.013477
 -----------------------------------------------------------------------------------
    total drift:                                0.002462     -0.003722      0.000335
